# Excerpts of the magnetic runs: CeV3SbF20 (part 2 of 3)

These runs are our DFT code's, and start from VASP's structure. Unless another functional is named they are based on r²SCAN, with a Hubbard U where the polymorph has one.

The nominal charges in CeV3SbF20 are Ce +3, V +4, Sb +5 and F -1.

Occupation-matrix control in r²SCAN+U, polymorph S10, Ce with 1 electrons: 11 of 11 starts converged (its two orbital bases give 11 distinct high-spin fillings), and the lowest 10 are listed.
  
start                above lowest (eV an ion)  gap (eV)  moments (μB)
↑ y(3x2-y2), ↓ none  0.0000                    1.21      V |m| 0.76 to 0.78 Ce +0.94,+0.93
↑ xz2, ↓ none        0.0000                    1.21      V |m| 0.76 to 0.78 Ce +0.94,+0.93
↑ x(y2-z2), ↓ none   0.0000                    1.21      V |m| 0.76 to 0.78 Ce +0.94,+0.93
↑ z(x2-y2), ↓ none   0.0002                    1.21      V |m| 0.76 to 0.78 Ce +0.94,+0.93
↑ x3, ↓ none         0.0002                    1.21      V |m| 0.76 to 0.78 Ce +0.94,+0.93
↑ y(z2-x2), ↓ none   0.0007                    1.21      V |m| 0.76 to 0.78 Ce +0.94,+0.93
↑ yz2, ↓ none        0.0007                    1.21      V |m| 0.76 to 0.78 Ce +0.94,+0.93
↑ x(x2-3y2), ↓ none  0.0007                    1.21      V |m| 0.76 to 0.78 Ce +0.94,+0.93
↑ xyz, ↓ none        0.1140                    1.04      V |m| 0.77 to 0.78 Ce +0.93,+0.93
↑ y3, ↓ none         0.1731                    0.90      V |m| 0.77 to 0.78 Ce +0.93,+0.93

U-ramping in r²SCAN+U, polymorph S10
share of U  E (eV)        gap (eV)
0           -76111.67732  0.071
0.1         -76109.13518  0.075
0.2         -76106.63044  0.081
0.4         -76101.72449  0.105
0.6         -76096.95622  0.248
0.8         -76092.30607  0.692
1           -76087.75261  1.207

The routes to the ground state at that U, polymorph S10. Each is named for its start, which the run is free to leave. The fillings tried have the nominal charge's count of electrons, or one within an electron of it. Where none of them beat the state that the search began with, an element's lowest filling is that state's
route                          E (eV)        gap (eV)  moments (μB)
lowest of all                  -76087.7551   1.205     V +0.77,+0.78,+0.77,+0.77,+0.78,+0.76 Ce +0.94,+0.93
each element's lowest filling  -76087.75505  1.205     V +0.77,+0.78,+0.77,+0.77,+0.78,+0.76 Ce +0.94,+0.93
Our code's search              -76087.7551   1.205     V +0.77,+0.78,+0.77,+0.77,+0.78,+0.76 Ce +0.94,+0.93
U-ramping                      -76087.75261  1.207     V +0.77,+0.78,+0.77,+0.77,+0.78,+0.76 Ce +0.94,+0.93

Unlike fillings after relaxation of the cell and atoms in r²SCAN+U+D4, polymorph S10. The spin orders are calculated on filling 3
state      atoms  volume (Å³ an atom)  space group  E (eV)        gap (eV)  moments (μB)
filling 1  50     14.512               P1           -76090.12958  1.943     V +0.77,+0.78,+0.78,+0.77,+0.78,+0.77 Ce +0.94,+0.94
filling 2  50     14.509               P1           -76090.12944  1.946     V +0.77,+0.78,+0.78,+0.77,+0.78,+0.77 Ce +0.94,+0.94
filling 3  50     14.508               P1           -76090.12998  1.942     V +0.77,+0.78,+0.78,+0.77,+0.78,+0.77 Ce +0.94,+0.94

The primitive cell to which the supercells and wavevectors below refer, and its spins, polymorph S10
a =   7.6556   0.0109  -0.0042  (Å; length 7.656)
b =   1.7225   9.0008   0.0222  (Å; length 9.164)
c =   3.4032   2.1526  10.5335  (Å; length 11.277)
element  fractional position   moment (μB)
V        0.8469 0.2835 0.2652  +0.77
V        0.8256 0.2096 0.6112  +0.78
V        0.8991 0.8474 0.3543  +0.78
V        0.3252 0.2934 0.7672  +0.77
V        0.3450 0.2059 0.1071  +0.78
V        0.3431 0.8624 0.8260  +0.77
Ce       0.3886 0.0732 0.4793  +0.94
Ce       0.9078 0.0508 0.9790  +0.94

Collinear spin orders in r²SCAN+U, polymorph S10, with the occupation matrices held (which in tests changed such energies by up to about a third): the lowest 14 of 38, each against parallel spins in its own supercell (rows of the matrix on the primitive cell)
supercell    spins             above parallel (meV a primitive cell)  gap (eV)
100/010/001  uduuddud          -5.815                                 1.97
100/010/001  uduudddd          -5.339                                 1.97
100/010/001  udduduuu          -5.261                                 1.95
100/010/001  udduddud          -5.027                                 1.97
100/020/001  uduuduuddudduddu  -5.013                                 1.97
100/010/001  uduuduud          -4.990                                 1.94
100/020/001  duududddudduduuu  -4.739                                 1.97
100/020/001  uduududddudduduu  -4.724                                 1.97
101/011/002  uduuuudududddddd  -4.709                                 1.97
101/011/002  duuddduuudduuudd  -4.681                                 1.97
100/010/001  uduududd          -4.524                                 1.94
100/010/001  uddudduu          -4.503                                 1.97
101/011/002  duddddduuduuuuud  -4.382                                 1.97
100/010/001  uddudddu          -4.207                                 1.97

The order that is called the lowest from here on, polymorph S10
uduuddud in 100/010/001


Our DFT code, HSE06, polymorph S10, the lowest order, run in supercell 100/010/001
Crystal: 50 atoms, lattice volume = 725.375 Å³
Magnetization: 0.0000 μB (206.0000 up, 206.0000 down)
Absolute magnetization: 8.9575 μB (∫|ρ↑−ρ↓|, with the PAW one-centre terms)
E sigma→0 (E₀):  -75965.610530 eV

Our DFT code, HSE06, polymorph S10, a rival (uduudddd in 100/010/001), run in supercell 100/010/001
Crystal: 50 atoms, lattice volume = 725.375 Å³
Magnetization: -2.0000 μB (205.0000 up, 207.0000 down)
Absolute magnetization: 8.9592 μB (∫|ρ↑−ρ↓|, with the PAW one-centre terms)
E sigma→0 (E₀):  -75965.609797 eV

That rival above the lowest order, polymorph S10. It is the closest among the orders that fit one supercell with the lowest, kept their moments before the hybrid and differ from it in the fitted pairs' alignments. The hybrid's difference is rounded to a hundredth of a meV
functional  meV a primitive cell
r²SCAN+U    0.476
HSE06       0.730



The lowest order after its own relaxation in r²SCAN+U+D4, polymorph S10
state         atoms  volume (Å³ an atom)  space group  E (eV)        gap (eV)  moments (μB)
lowest order  50     14.508               P1           -76090.13593  1.983     V +0.77,-0.78,+0.78,+0.76,-0.78,-0.77 Ce +0.94,-0.94



Our DFT code, the run with spin–orbit coupling, polymorph S10. Fully relativistic potentials give this energy a zero of its own.
  R²SCAN+U gives a shell that isn't half full too little orbital moment, in an f shell by several times, so its orbital and total
  moments here are unreliable
Magnetization: |M| = 0.0005 μB,  M = (-0.0001, +0.0004, +0.0001) μB
E sigma→0 (E₀):  -76030.045948 eV
--- Hubbard shell moments (per corrected site; Tr N in electrons; μ in μ_B) ---
  shell 0 (V): Tr N=2.7510  μ_S=(+1.0354, +0.0001, +0.0000)  μ_L=(-0.0201, -0.0013, +0.0016)  μ=(+1.0153, -0.0012, +0.0016)
  shell 1 (V): Tr N=2.7685  μ_S=(-1.0504, +0.0000, -0.0001)  μ_L=(+0.0205, +0.0025, +0.0000)  μ=(-1.0300, +0.0026, -0.0000)
  shell 2 (V): Tr N=2.7932  μ_S=(+1.0360, -0.0000, -0.0001)  μ_L=(-0.0231, -0.0016, -0.0031)  μ=(+1.0129, -0.0017, -0.0031)
  shell 3 (V): Tr N=2.7518  μ_S=(+1.0278, +0.0001, +0.0000)  μ_L=(-0.0223, +0.0009, +0.0007)  μ=(+1.0055, +0.0010, +0.0007)
  shell 4 (V): Tr N=2.7733  μ_S=(-1.0530, +0.0000, +0.0000)  μ_L=(+0.0210, +0.0029, -0.0002)  μ=(-1.0320, +0.0029, -0.0002)
  (the other shells' lines are left out)

Our DFT code, high-frequency dielectric tensor by linear response in HSE06, polymorph S10, and the hybrid's share of exact exchange
  2.283   -0.005   -0.017
 -0.004    2.252    0.031
 -0.017    0.031    2.295
3 / trace = 3 / 6.830 = 0.439

On the structure relaxed in r2SCAN+EpsX+D4, polymorph S10 (50 atoms, P1, 14.052 Å³ an atom). The gaps are between the points of a coarse k-mesh, and so are upper limits
method and order                E (eV)        gap (eV)  net moment (μB)  moments (μB)
r2SCAN+EpsX+D4, lowest order    -76067.14213  6.011     0.0              V +0.74,-0.75,+0.74,+0.73,-0.75,-0.74 Ce +0.95,-0.95
r2SCAN+EpsX+D4, parallel spins  -76067.13203  5.962     6.0              V +0.74,+0.75,+0.74,+0.73,+0.75,+0.74 Ce -0.95,+0.95
HSE06+D4, lowest order          -75969.8664   2.143     0.0              V +0.71,-0.72,+0.72,+0.71,-0.72,-0.71 Ce +0.94,-0.94
runs in which some moments turned over or changed size, to under a third, and which so ended in another state than they started in: that relaxation; the first row; the second row; the third row
the first row thereby came back to the order in which that relaxation began

The lowest order's own cell after that relaxation, and its moments over 0.3 μB, polymorph S10. Some moments turned over or were lost in that relaxation, so this is no longer the lowest order
a =   7.5581   0.0012  -0.0108  (Å; length 7.558)
b =   1.6893   8.9219   0.0230  (Å; length 9.080)
c =   3.3481   2.1330  10.4206  (Å; length 11.151)
element  fractional position   moment (μB)
V        0.8474 0.2834 0.2647  +0.74
V        0.8255 0.2102 0.6108  -0.75
V        0.8998 0.8495 0.3551  +0.74
V        0.3264 0.2919 0.7676  +0.73
V        0.3451 0.2046 0.1072  -0.75
V        0.3412 0.8620 0.8265  -0.73
Ce       0.3892 0.0736 0.4801  -0.95
Ce       0.9093 0.0504 0.9805  -0.95

Starting structure, polymorph S11, from a relaxation in r²SCAN+rVV10 that didn't meet its tolerances
atoms  volume (Å³ an atom)
50     14.215

Our DFT code, linear response in r²SCAN+U, polymorph S11, in a first state, with U in = Ce 4.0 eV, V 4.0 eV, cell repeated 1×1×1
Crystal: 50 atoms, lattice volume = 710.727 Å³
V (atom 40 and its equivalents): n₀ = 2.7998, χ₀ = -0.3116 eV⁻¹, χ = -0.1188 eV⁻¹, U = 5.209 eV
V (atom 41 and its equivalents): n₀ = 2.8352, χ₀ = -0.3073 eV⁻¹, χ = -0.1176 eV⁻¹, U = 5.247 eV
V (atom 42 and its equivalents): n₀ = 2.8396, χ₀ = -0.3066 eV⁻¹, χ = -0.1177 eV⁻¹, U = 5.235 eV
V (atom 43 and its equivalents): n₀ = 2.8039, χ₀ = -0.3087 eV⁻¹, χ = -0.1187 eV⁻¹, U = 5.183 eV
V (atom 44 and its equivalents): n₀ = 2.8383, χ₀ = -0.3077 eV⁻¹, χ = -0.1175 eV⁻¹, U = 5.259 eV
V (atom 45 and its equivalents): n₀ = 2.8382, χ₀ = -0.3080 eV⁻¹, χ = -0.1178 eV⁻¹, U = 5.245 eV
Ce (atom 48 and its equivalents): n₀ = 1.1310, χ₀ = -0.0279 eV⁻¹, χ = -0.0251 eV⁻¹, U = 4.051 eV
Ce (atom 49 and its equivalents): n₀ = 1.1309, χ₀ = -0.0284 eV⁻¹, χ = -0.0254 eV⁻¹, U = 4.137 eV

Our DFT code, linear response in r²SCAN+U, polymorph S11, in the lowest state of the search below, with U in = Ce 4.09 eV, V 5.23 eV, cell repeated 1×1×1
Crystal: 50 atoms, lattice volume = 710.727 Å³
V (atom 40 and its equivalents): n₀ = 2.7555, χ₀ = -0.3006 eV⁻¹, χ = -0.1171 eV⁻¹, U = 5.210 eV
V (atom 41 and its equivalents): n₀ = 2.7922, χ₀ = -0.2978 eV⁻¹, χ = -0.1162 eV⁻¹, U = 5.247 eV
V (atom 42 and its equivalents): n₀ = 2.7969, χ₀ = -0.2969 eV⁻¹, χ = -0.1162 eV⁻¹, U = 5.237 eV
V (atom 43 and its equivalents): n₀ = 2.7597, χ₀ = -0.2979 eV⁻¹, χ = -0.1171 eV⁻¹, U = 5.185 eV
V (atom 44 and its equivalents): n₀ = 2.7955, χ₀ = -0.2983 eV⁻¹, χ = -0.1161 eV⁻¹, U = 5.259 eV
V (atom 45 and its equivalents): n₀ = 2.7955, χ₀ = -0.2983 eV⁻¹, χ = -0.1163 eV⁻¹, U = 5.247 eV
Ce (atom 48 and its equivalents): n₀ = 1.1301, χ₀ = -0.0270 eV⁻¹, χ = -0.0244 eV⁻¹, U = 3.942 eV
Ce (atom 49 and its equivalents): n₀ = 1.1302, χ₀ = -0.0272 eV⁻¹, χ = -0.0246 eV⁻¹, U = 3.997 eV

U by element, polymorph S11. The U used comes from the state before the last search, as the mean over that element's sites, and the last column is how far it moves when recalculated in that search's lowest state
element  U used (eV)  from             change (eV)
Ce       4.09         linear response  -0.12
V        5.23         linear response  0.0

Occupation-matrix control in r²SCAN+U, polymorph S11, V with 1 electrons: 5 of 5 starts converged (the shell has 5 high-spin fillings), and the lowest 5 are listed
start            above lowest (eV an ion)  gap (eV)  moments (μB)
↑ yz, ↓ none     0.0000                    1.38      V |m| 0.76 to 0.79 Ce +0.94,+0.94
↑ xz, ↓ none     0.0000                    1.38      V |m| 0.76 to 0.79 Ce +0.94,+0.94
↑ x2-y2, ↓ none  0.0000                    1.38      V |m| 0.76 to 0.79 Ce +0.94,+0.94
↑ z2, ↓ none     0.0000                    1.38      V |m| 0.76 to 0.79 Ce +0.94,+0.94
↑ xy, ↓ none     0.2096                    1.44      V |m| 0.75 to 0.79 Ce +0.94,+0.93

Occupation-matrix control in r²SCAN+U, polymorph S11, Ce with 1 electrons: 11 of 11 starts converged (its two orbital bases give 11 distinct high-spin fillings), and the lowest 10 are listed.
  
start                above lowest (eV an ion)  gap (eV)  moments (μB)
↑ x(y2-z2), ↓ none   0.0000                    1.38      V |m| 0.76 to 0.79 Ce +0.94,+0.94
↑ xz2, ↓ none        0.0000                    1.38      V |m| 0.76 to 0.79 Ce +0.94,+0.94
↑ yz2, ↓ none        0.0000                    1.38      V |m| 0.76 to 0.79 Ce +0.94,+0.94
↑ y(z2-x2), ↓ none   0.0000                    1.38      V |m| 0.76 to 0.79 Ce +0.94,+0.94
↑ x(x2-3y2), ↓ none  0.0000                    1.38      V |m| 0.76 to 0.79 Ce +0.94,+0.94
↑ x3, ↓ none         0.0000                    1.38      V |m| 0.76 to 0.79 Ce +0.94,+0.94
↑ y(3x2-y2), ↓ none  0.0000                    1.38      V |m| 0.76 to 0.79 Ce +0.94,+0.94
↑ xyz, ↓ none        0.0000                    1.38      V |m| 0.76 to 0.79 Ce +0.94,+0.94
↑ z(x2-y2), ↓ none   0.0508                    1.31      V |m| 0.77 to 0.79 Ce +0.94,+0.94
↑ z3, ↓ none         0.1765                    1.02      V |m| 0.77 to 0.79 Ce +0.93,+0.93

U-ramping in r²SCAN+U, polymorph S11
share of U  E (eV)        gap (eV)
0           -76111.68893  0.107
0.1         -76109.1392   0.126
0.2         -76106.6225   0.136
0.4         -76101.69562  0.172
0.6         -76096.91097  0.381
0.8         -76092.24274  0.848
1           -76087.66799  1.372

The routes to the ground state at that U, polymorph S11. Each is named for its start, which the run is free to leave. The fillings tried have the nominal charge's count of electrons, or one within an electron of it. Where none of them beat the state that the search began with, an element's lowest filling is that state's
route                          E (eV)        gap (eV)  moments (μB)
lowest of all                  -76087.67234  1.381     V +0.77,+0.79,+0.76,+0.77,+0.79,+0.77 Ce +0.94,+0.94
each element's lowest filling  -76087.67222  1.378     V +0.77,+0.79,+0.76,+0.77,+0.79,+0.77 Ce +0.94,+0.94
Our code's search              -76087.67234  1.381     V +0.77,+0.79,+0.76,+0.77,+0.79,+0.77 Ce +0.94,+0.94
U-ramping                      -76087.66799  1.372     V +0.77,+0.79,+0.76,+0.77,+0.79,+0.77 Ce +0.94,+0.94

Unlike fillings after relaxation of the cell and atoms in r²SCAN+U+D4, polymorph S11. The spin orders are calculated on filling 3
state      atoms  volume (Å³ an atom)  space group  E (eV)        gap (eV)  moments (μB)
filling 1  50     14.761               P1           -76090.14329  2.076     V +0.77,+0.79,+0.78,+0.77,+0.79,+0.78 Ce +0.94,+0.95
filling 2  50     14.756               P1           -76090.14456  2.071     V +0.77,+0.79,+0.78,+0.77,+0.79,+0.78 Ce +0.94,+0.95
filling 3  50     14.756               P1           -76090.14456  2.071     V +0.77,+0.79,+0.78,+0.77,+0.79,+0.78 Ce +0.94,+0.95

The primitive cell to which the supercells and wavevectors below refer, and its spins, polymorph S11
a =   5.4250  -0.2037  -0.1159  (Å; length 5.430)
b =   1.9522  10.3055   0.1457  (Å; length 10.490)
c =   2.0006   2.0295  13.0986  (Å; length 13.405)
element  fractional position   moment (μB)
V        0.3794 0.0833 0.1943  +0.77
V        0.8944 0.8858 0.3334  +0.79
V        0.0273 0.2863 0.5173  +0.78
V        0.9193 0.5670 0.6585  +0.77
V        0.4121 0.4069 0.8288  +0.79
V        0.5198 0.8214 0.0290  +0.78
Ce       0.4737 0.5814 0.4231  +0.94
Ce       0.9484 0.1220 0.9556  +0.95

Collinear spin orders in r²SCAN+U, polymorph S11, with the occupation matrices held (which in tests changed such energies by up to about a third): the lowest 14 of 38, each against parallel spins in its own supercell (rows of the matrix on the primitive cell)
supercell    spins             above parallel (meV a primitive cell)  gap (eV)
100/010/001  uddduudu          -5.259                                 2.07
100/010/001  uduududd          -4.767                                 2.07
100/010/001  ududuudu          -4.272                                 2.07
100/010/001  uddududd          -3.945                                 2.07
100/010/001  uddduddd          -3.677                                 2.07
100/011/002  uuuduuuudddudddd  -3.530                                 2.08
100/010/001  uddudddd          -3.510                                 2.08
100/020/001  dddudddduuuduuuu  -3.487                                 2.08
100/010/002  dududuududududdu  -3.450                                 2.07
100/010/001  uddduuud          -3.441                                 2.07
100/020/001  uududuudddududdu  -3.427                                 2.08
100/010/001  udududdu          -3.400                                 2.07
110/020/001  uududdudduuduudu  -3.390                                 2.08
100/011/002  ddududduuududuud  -3.384                                 2.07

The order that is called the lowest from here on, polymorph S11
uddduudu in 100/010/001


Our DFT code, HSE06, polymorph S11, the lowest order, run in supercell 100/010/001
Crystal: 50 atoms, lattice volume = 737.785 Å³
Magnetization: 0.0000 μB (206.0000 up, 206.0000 down)
Absolute magnetization: 8.9327 μB (∫|ρ↑−ρ↓|, with the PAW one-centre terms)
E sigma→0 (E₀):  -75965.796324 eV

Our DFT code, HSE06, polymorph S11, a rival (uduududd in 100/010/001), run in supercell 100/010/001
Crystal: 50 atoms, lattice volume = 737.785 Å³
Magnetization: 0.0000 μB (206.0000 up, 206.0000 down)
Absolute magnetization: 8.9241 μB (∫|ρ↑−ρ↓|, with the PAW one-centre terms)
E sigma→0 (E₀):  -75965.796276 eV

That rival above the lowest order, polymorph S11. It is the closest among the orders that fit one supercell with the lowest, kept their moments before the hybrid and differ from it in the fitted pairs' alignments. The hybrid's difference is rounded to a hundredth of a meV
functional  meV a primitive cell
r²SCAN+U    0.492
HSE06       0.050

No Monte Carlo for polymorph S11, as the fit doesn't determine the couplings: it misses an order that is left out by over two fifths of the rms energy
range of the orders' energies, a spin, over k_B (K): 12.4

The lowest order after its own relaxation in r²SCAN+U+D4, polymorph S11
state         atoms  volume (Å³ an atom)  space group  E (eV)        gap (eV)  moments (μB)
lowest order  50     14.749               P1           -76090.15027  2.081     V +0.77,-0.79,-0.78,-0.77,+0.79,+0.78 Ce -0.94,+0.95



Our DFT code, the run with spin–orbit coupling, polymorph S11. Fully relativistic potentials give this energy a zero of its own.
  R²SCAN+U gives a shell that isn't half full too little orbital moment, in an f shell by several times, so its orbital and total
  moments here are unreliable
Magnetization: |M| = 0.0002 μB,  M = (+0.0002, -0.0001, -0.0001) μB
E sigma→0 (E₀):  -76030.086360 eV
--- Hubbard shell moments (per corrected site; Tr N in electrons; μ in μ_B) ---
  shell 0 (V): Tr N=2.7495  μ_S=(+1.0325, -0.0001, +0.0002)  μ_L=(-0.0221, -0.0004, -0.0004)  μ=(+1.0104, -0.0005, -0.0002)
  shell 1 (V): Tr N=2.7780  μ_S=(-1.0578, -0.0001, +0.0001)  μ_L=(+0.0176, -0.0004, -0.0001)  μ=(-1.0402, -0.0005, -0.0000)
  shell 2 (V): Tr N=2.7871  μ_S=(-1.0321, -0.0001, -0.0000)  μ_L=(+0.0234, +0.0084, +0.0077)  μ=(-1.0088, +0.0083, +0.0076)
  shell 3 (V): Tr N=2.7562  μ_S=(-1.0280, -0.0001, +0.0002)  μ_L=(+0.0229, +0.0015, +0.0003)  μ=(-1.0052, +0.0014, +0.0005)
  shell 4 (V): Tr N=2.7855  μ_S=(+1.0634, -0.0001, +0.0001)  μ_L=(-0.0163, -0.0005, -0.0000)  μ=(+1.0470, -0.0006, +0.0001)
  (the other shells' lines are left out)

Our DFT code, high-frequency dielectric tensor by linear response in HSE06, polymorph S11, and the hybrid's share of exact exchange
  2.238    0.005    0.001
  0.005    2.235   -0.012
  0.001   -0.012    2.263
3 / trace = 3 / 6.736 = 0.445

On the structure relaxed in r2SCAN+EpsX+D4, polymorph S11 (50 atoms, P1, 14.385 Å³ an atom). The gaps are between the points of a coarse k-mesh, and so are upper limits
method and order                E (eV)        gap (eV)  net moment (μB)  moments (μB)
r2SCAN+EpsX+D4, lowest order    -76066.59278  6.17      0.0              V +0.74,-0.76,-0.74,-0.74,+0.75,+0.74 Ce -0.95,+0.95
r2SCAN+EpsX+D4, parallel spins  -76066.57973  6.165     6.0              V +0.74,+0.76,+0.74,+0.74,+0.76,+0.74 Ce +0.95,-0.95
HSE06+D4, lowest order          -75970.00115  2.199     0.0              V +0.72,-0.73,-0.71,-0.71,+0.73,+0.71 Ce -0.94,+0.94
runs in which some moments turned over or changed size, to under a third, and which so ended in another state than they started in: that relaxation; the first row; the second row; the third row
the first row thereby came back to the order in which that relaxation began

The lowest order's own cell after that relaxation, and its moments over 0.3 μB, polymorph S11. Some moments turned over or were lost in that relaxation, so this is no longer the lowest order
a =   5.3931  -0.1813  -0.1030  (Å; length 5.397)
b =   1.9813  10.2269   0.1743  (Å; length 10.419)
c =   2.0263   2.0531  12.9614  (Å; length 13.279)
element  fractional position   moment (μB)
V        0.3779 0.0841 0.1942  +0.74
V        0.8938 0.8862 0.3316  -0.76
V        0.0313 0.2883 0.5187  -0.74
V        0.9147 0.5682 0.6587  -0.74
V        0.4099 0.4044 0.8280  +0.76
V        0.5185 0.8207 0.0319  +0.74
Ce       0.4741 0.5814 0.4231  -0.95
Ce       0.9481 0.1192 0.9555  -0.95

Starting structure, polymorph S17, from a relaxation in r²SCAN+rVV10 that didn't meet its tolerances
atoms  volume (Å³ an atom)
50     13.637

Our DFT code, linear response in r²SCAN+U, polymorph S17, in a first state, with U in = Ce 4.0 eV, V 4.0 eV, cell repeated 1×1×1
Crystal: 50 atoms, lattice volume = 681.836 Å³
V (atom 40 and its equivalents): n₀ = 2.7994, χ₀ = -0.3117 eV⁻¹, χ = -0.1187 eV⁻¹, U = 5.216 eV
V (atom 41 and its equivalents): n₀ = 2.8389, χ₀ = -0.3082 eV⁻¹, χ = -0.1175 eV⁻¹, U = 5.267 eV
V (atom 42 and its equivalents): n₀ = 2.8378, χ₀ = -0.3060 eV⁻¹, χ = -0.1175 eV⁻¹, U = 5.245 eV
V (atom 43 and its equivalents): n₀ = 2.7994, χ₀ = -0.3117 eV⁻¹, χ = -0.1187 eV⁻¹, U = 5.216 eV
V (atom 44 and its equivalents): n₀ = 2.8389, χ₀ = -0.3082 eV⁻¹, χ = -0.1175 eV⁻¹, U = 5.267 eV
V (atom 45 and its equivalents): n₀ = 2.8378, χ₀ = -0.3060 eV⁻¹, χ = -0.1175 eV⁻¹, U = 5.244 eV
Ce (atom 48 and its equivalents): n₀ = 1.1328, χ₀ = -0.0278 eV⁻¹, χ = -0.0250 eV⁻¹, U = 3.985 eV
Ce (atom 49 and its equivalents): n₀ = 1.1329, χ₀ = -0.0278 eV⁻¹, χ = -0.0250 eV⁻¹, U = 3.983 eV

Our DFT code, linear response in r²SCAN+U, polymorph S17, in the lowest state of the search below, with U in = Ce 3.98 eV, V 5.24 eV, cell repeated 1×1×1
Crystal: 50 atoms, lattice volume = 681.836 Å³
V (atom 40 and its equivalents): n₀ = 2.7548, χ₀ = -0.3008 eV⁻¹, χ = -0.1171 eV⁻¹, U = 5.218 eV
V (atom 41 and its equivalents): n₀ = 2.7958, χ₀ = -0.2987 eV⁻¹, χ = -0.1161 eV⁻¹, U = 5.266 eV
V (atom 42 and its equivalents): n₀ = 2.7949, χ₀ = -0.2964 eV⁻¹, χ = -0.1160 eV⁻¹, U = 5.248 eV
V (atom 43 and its equivalents): n₀ = 2.7548, χ₀ = -0.3008 eV⁻¹, χ = -0.1170 eV⁻¹, U = 5.219 eV
V (atom 44 and its equivalents): n₀ = 2.7958, χ₀ = -0.2987 eV⁻¹, χ = -0.1161 eV⁻¹, U = 5.267 eV
V (atom 45 and its equivalents): n₀ = 2.7949, χ₀ = -0.2964 eV⁻¹, χ = -0.1160 eV⁻¹, U = 5.247 eV
Ce (atom 48 and its equivalents): n₀ = 1.1332, χ₀ = -0.0274 eV⁻¹, χ = -0.0247 eV⁻¹, U = 3.910 eV
Ce (atom 49 and its equivalents): n₀ = 1.1332, χ₀ = -0.0274 eV⁻¹, χ = -0.0247 eV⁻¹, U = 3.909 eV

U by element, polymorph S17. The U used comes from the state before the last search, as the mean over that element's sites, and the last column is how far it moves when recalculated in that search's lowest state
element  U used (eV)  from             change (eV)
Ce       3.98         linear response  -0.07
V        5.24         linear response  0.0

Occupation-matrix control in r²SCAN+U, polymorph S17, V with 1 electrons: 5 of 5 starts converged (the shell has 5 high-spin fillings), and the lowest 5 are listed
start            above lowest (eV an ion)  gap (eV)  moments (μB)
↑ xz, ↓ none     0.0000                    1.37      V |m| 0.76 to 0.79 Ce +0.93,+0.93
↑ yz, ↓ none     0.0000                    1.37      V |m| 0.76 to 0.79 Ce +0.93,+0.93
↑ x2-y2, ↓ none  0.0000                    1.37      V |m| 0.76 to 0.79 Ce +0.93,+0.93
↑ z2, ↓ none     0.0000                    1.37      V |m| 0.76 to 0.79 Ce +0.93,+0.93
↑ xy, ↓ none     0.2217                    1.44      V |m| 0.75 to 0.79 Ce +0.93,+0.93

Occupation-matrix control in r²SCAN+U, polymorph S17, Ce with 1 electrons: 11 of 11 starts converged (its two orbital bases give 11 distinct high-spin fillings), and the lowest 10 are listed.
  
start                above lowest (eV an ion)  gap (eV)  moments (μB)
↑ x(x2-3y2), ↓ none  0.0000                    1.37      V |m| 0.76 to 0.79 Ce +0.93,+0.93
↑ x(y2-z2), ↓ none   0.0000                    1.37      V |m| 0.76 to 0.79 Ce +0.93,+0.93
↑ z(x2-y2), ↓ none   0.0000                    1.37      V |m| 0.76 to 0.79 Ce +0.93,+0.93
↑ y(3x2-y2), ↓ none  0.0000                    1.37      V |m| 0.76 to 0.79 Ce +0.93,+0.93
↑ y(z2-x2), ↓ none   0.0000                    1.36      V |m| 0.76 to 0.79 Ce +0.93,+0.93
↑ xz2, ↓ none        0.0000                    1.36      V |m| 0.76 to 0.79 Ce +0.93,+0.93
↑ yz2, ↓ none        0.0000                    1.36      V |m| 0.76 to 0.79 Ce +0.93,+0.93
↑ xyz, ↓ none        0.0000                    1.37      V |m| 0.76 to 0.79 Ce +0.93,+0.93
↑ x3, ↓ none         0.1680                    1.04      V |m| 0.77 to 0.79 Ce +0.93,+0.93
↑ y3, ↓ none         0.1772                    1.01      V |m| 0.77 to 0.79 Ce +0.93,+0.93

U-ramping in r²SCAN+U, polymorph S17
share of U  E (eV)        gap (eV)
0           -76111.52323  0.126
0.1         -76108.97206  0.135
0.2         -76106.456    0.147
0.4         -76101.52327  0.189
0.6         -76096.73049  0.382
0.8         -76092.05705  0.847
1           -76087.47752  1.364

The routes to the ground state at that U, polymorph S17. Each is named for its start, which the run is free to leave. The fillings tried have the nominal charge's count of electrons, or one within an electron of it. Where none of them beat the state that the search began with, an element's lowest filling is that state's
route                          E (eV)        gap (eV)  moments (μB)
lowest of all                  -76087.47868  1.366     V +0.77,+0.79,+0.76,+0.77,+0.79,+0.76 Ce +0.93,+0.93
each element's lowest filling  -76087.47862  1.366     V +0.77,+0.79,+0.76,+0.77,+0.79,+0.76 Ce +0.93,+0.93
Our code's search              -76087.47859  1.366     V +0.77,+0.79,+0.76,+0.77,+0.79,+0.76 Ce +0.93,+0.93
U-ramping                      -76087.47752  1.364     V +0.77,+0.79,+0.76,+0.77,+0.79,+0.76 Ce +0.93,+0.93

Unlike fillings after relaxation of the cell and atoms in r²SCAN+U+D4, polymorph S17. The spin orders are calculated on filling 3
state      atoms  volume (Å³ an atom)  space group  E (eV)        gap (eV)  moments (μB)
filling 1  50     14.3                 Cc           -76090.00247  2.058     V +0.77,+0.79,+0.78,+0.77,+0.79,+0.78 Ce +0.94,+0.94
filling 2  50     14.307               Cc           -76090.00307  2.06      V +0.77,+0.79,+0.78,+0.77,+0.79,+0.78 Ce +0.94,+0.94
filling 3  50     14.307               Cc           -76090.00307  2.06      V +0.77,+0.79,+0.78,+0.77,+0.79,+0.78 Ce +0.94,+0.94

The primitive cell to which the supercells and wavevectors below refer, and its spins, polymorph S17
a =   0.0038  -5.4504   0.0028  (Å; length 5.450)
b =  -9.7359   2.7319  -0.0644  (Å; length 10.112)
c =  -1.1989   2.7329 -13.4927  (Å; length 13.819)
element  fractional position   moment (μB)
V        0.1434 0.5913 0.1875  +0.77
V        0.6311 0.4135 0.3406  +0.79
V        0.4072 0.8136 0.5159  +0.78
V        0.6348 0.0912 0.6872  +0.77
V        0.1226 0.9136 0.8404  +0.79
V        0.9202 0.3140 0.0158  +0.78
Ce       0.0399 0.1219 0.4592  +0.94
Ce       0.5402 0.6222 0.9594  +0.94

Collinear spin orders in r²SCAN+U, polymorph S17, with the occupation matrices held (which in tests changed such energies by up to about a third): the lowest 14 of 37, each against parallel spins in its own supercell (rows of the matrix on the primitive cell)
supercell    spins             above parallel (meV a primitive cell)  gap (eV)
100/010/001  uduududd          -5.953                                 2.06
100/010/001  uddduudu          -5.469                                 2.06
101/010/002  uduududduduuduuu  -5.416                                 2.06
100/010/001  uddduuud          -4.931                                 2.06
100/010/001  uduuduuu          -4.877                                 2.06
100/010/001  ududuudu          -4.589                                 2.06
100/010/001  uddduddu          -4.581                                 2.06
101/010/002  ududuuddududuuuu  -4.129                                 2.06
100/010/001  udududdu          -3.699                                 2.06
100/011/002  duuuuuuuuddddddd  -3.610                                 2.06
100/011/002  uduuuddududdduud  -3.406                                 2.06
100/010/001  uddudddd          -3.305                                 2.06
101/010/002  dduuuuduudddddud  -3.232                                 2.07
100/011/002  uduuududdudddudu  -3.079                                 2.06

The order that is called the lowest from here on, polymorph S17
uduududd in 100/010/001


Our DFT code, HSE06, polymorph S17, the lowest order, run in supercell 100/010/001
Crystal: 50 atoms, lattice volume = 715.357 Å³
Magnetization: 0.0000 μB (206.0000 up, 206.0000 down)
Absolute magnetization: 8.9151 μB (∫|ρ↑−ρ↓|, with the PAW one-centre terms)
E sigma→0 (E₀):  -75965.623653 eV

Our DFT code, HSE06, polymorph S17, a rival (uddduudu in 100/010/001), run in supercell 100/010/001
Crystal: 50 atoms, lattice volume = 715.357 Å³
Magnetization: 0.0000 μB (206.0000 up, 206.0000 down)
Absolute magnetization: 8.9263 μB (∫|ρ↑−ρ↓|, with the PAW one-centre terms)
E sigma→0 (E₀):  -75965.621928 eV

That rival above the lowest order, polymorph S17. It is the closest among the orders that fit one supercell with the lowest, kept their moments before the hybrid and differ from it in the fitted pairs' alignments. The hybrid's difference is rounded to a hundredth of a meV
functional  meV a primitive cell
r²SCAN+U    0.484
HSE06       1.720

No Monte Carlo for polymorph S17, as the fit doesn't determine the couplings: it misses an order that is left out by over two fifths of the rms energy
range of the orders' energies, a spin, over k_B (K): 13.6

The lowest order after its own relaxation in r²SCAN+U+D4, polymorph S17
state         atoms  volume (Å³ an atom)  space group  E (eV)        gap (eV)  moments (μB)
lowest order  50     14.29                Cc           -76090.00953  2.061     V +0.77,-0.79,+0.78,+0.77,-0.79,+0.78 Ce -0.94,-0.94



Our DFT code, the run with spin–orbit coupling, polymorph S17. Fully relativistic potentials give this energy a zero of its own.
  R²SCAN+U gives a shell that isn't half full too little orbital moment, in an f shell by several times, so its orbital and total
  moments here are unreliable
Magnetization: |M| = 0.0183 μB,  M = (+0.0183, -0.0000, +0.0001) μB
E sigma→0 (E₀):  -76029.876657 eV
--- Hubbard shell moments (per corrected site; Tr N in electrons; μ in μ_B) ---
  shell 0 (V): Tr N=2.7551  μ_S=(+1.0329, -0.0001, -0.0001)  μ_L=(-0.0210, +0.0010, +0.0001)  μ=(+1.0119, +0.0009, +0.0001)
  shell 1 (V): Tr N=2.7844  μ_S=(-1.0634, -0.0001, +0.0001)  μ_L=(+0.0203, -0.0002, +0.0033)  μ=(-1.0432, -0.0003, +0.0034)
  shell 2 (V): Tr N=2.7847  μ_S=(+1.0364, -0.0000, -0.0000)  μ_L=(-0.0174, +0.0080, +0.0026)  μ=(+1.0190, +0.0080, +0.0026)
  shell 3 (V): Tr N=2.7552  μ_S=(+1.0329, +0.0001, -0.0001)  μ_L=(-0.0210, -0.0010, +0.0001)  μ=(+1.0119, -0.0009, +0.0000)
  shell 4 (V): Tr N=2.7844  μ_S=(-1.0635, +0.0001, +0.0000)  μ_L=(+0.0203, +0.0002, +0.0033)  μ=(-1.0433, +0.0003, +0.0034)
  (the other shells' lines are left out)

Our DFT code, high-frequency dielectric response in HSE06, polymorph S17
The run left the spins that it started with, so it sets no share of exact exchange, and the final method is HSE06+D4.

On the structure relaxed in HSE06+D4, polymorph S17 (50 atoms, Cc, 14.796 Å³ an atom). The gaps are between the points of a coarse k-mesh, and so are upper limits
method and order          E (eV)        gap (eV)  net moment (μB)  moments (μB)
HSE06+D4, lowest order    -75970.30165  2.063     0.0              V +0.72,-0.74,+0.72,+0.72,-0.74,+0.72 Ce -0.94,-0.94
HSE06+D4, parallel spins  -75970.27848  2.063     8.0              V +0.73,+0.75,+0.73,+0.73,+0.75,+0.73 Ce +0.94,+0.94

The lowest order's own cell after that relaxation, and its moments over 0.3 μB, polymorph S17
a =  -0.0002  -5.5061  -0.0001  (Å; length 5.506)
b =  -9.9142   2.7525  -0.2439  (Å; length 10.292)
c =  -1.4693   2.7525 -13.5884  (Å; length 13.942)
element  fractional position   moment (μB)
V        0.1375 0.5880 0.1855  +0.72
V        0.6220 0.4062 0.3383  -0.74
V        0.4101 0.8188 0.5179  +0.72
V        0.6352 0.0880 0.6855  +0.72
V        0.1217 0.9062 0.8383  -0.74
V        0.9258 0.3188 0.0179  +0.72
Ce       0.0406 0.1191 0.4613  -0.94
Ce       0.5390 0.6191 0.9613  -0.94

Starting structure, polymorph S37, as r²SCAN+rVV10 relaxed it
atoms  volume (Å³ an atom)
50     13.902

Our DFT code, linear response in r²SCAN+U, polymorph S37, in a first state, with U in = Ce 4.0 eV, V 4.0 eV, cell repeated 1×1×1
Crystal: 50 atoms, lattice volume = 695.092 Å³
V (atom 40 and its equivalents): n₀ = 2.8033, χ₀ = -0.3095 eV⁻¹, χ = -0.1185 eV⁻¹, U = 5.204 eV
V (atom 41 and its equivalents): n₀ = 2.8374, χ₀ = -0.3076 eV⁻¹, χ = -0.1174 eV⁻¹, U = 5.264 eV
V (atom 42 and its equivalents): n₀ = 2.8358, χ₀ = -0.3066 eV⁻¹, χ = -0.1175 eV⁻¹, U = 5.248 eV
V (atom 43 and its equivalents): n₀ = 2.8022, χ₀ = -0.3112 eV⁻¹, χ = -0.1186 eV⁻¹, U = 5.215 eV
V (atom 44 and its equivalents): n₀ = 2.8376, χ₀ = -0.3079 eV⁻¹, χ = -0.1175 eV⁻¹, U = 5.267 eV
V (atom 45 and its equivalents): n₀ = 2.8351, χ₀ = -0.3066 eV⁻¹, χ = -0.1176 eV⁻¹, U = 5.244 eV
Ce (atom 48 and its equivalents): n₀ = 1.1341, χ₀ = -0.0280 eV⁻¹, χ = -0.0252 eV⁻¹, U = 3.948 eV
Ce (atom 49 and its equivalents): n₀ = 1.1338, χ₀ = -0.0279 eV⁻¹, χ = -0.0251 eV⁻¹, U = 3.930 eV

Our DFT code, linear response in r²SCAN+U, polymorph S37, in the lowest state of the search below, with U in = Ce 3.94 eV, V 5.24 eV, cell repeated 1×1×1
Crystal: 50 atoms, lattice volume = 695.092 Å³
V (atom 40 and its equivalents): n₀ = 2.7588, χ₀ = -0.2990 eV⁻¹, χ = -0.1170 eV⁻¹, U = 5.205 eV
V (atom 41 and its equivalents): n₀ = 2.7944, χ₀ = -0.2983 eV⁻¹, χ = -0.1160 eV⁻¹, U = 5.265 eV
V (atom 42 and its equivalents): n₀ = 2.7929, χ₀ = -0.2970 eV⁻¹, χ = -0.1160 eV⁻¹, U = 5.252 eV
V (atom 43 and its equivalents): n₀ = 2.7577, χ₀ = -0.3006 eV⁻¹, χ = -0.1170 eV⁻¹, U = 5.217 eV
V (atom 44 and its equivalents): n₀ = 2.7945, χ₀ = -0.2986 eV⁻¹, χ = -0.1161 eV⁻¹, U = 5.268 eV
V (atom 45 and its equivalents): n₀ = 2.7922, χ₀ = -0.2970 eV⁻¹, χ = -0.1161 eV⁻¹, U = 5.248 eV
Ce (atom 48 and its equivalents): n₀ = 1.1348, χ₀ = -0.0280 eV⁻¹, χ = -0.0252 eV⁻¹, U = 3.926 eV
Ce (atom 49 and its equivalents): n₀ = 1.1345, χ₀ = -0.0278 eV⁻¹, χ = -0.0251 eV⁻¹, U = 3.909 eV

U by element, polymorph S37. The U used comes from the state before the last search, as the mean over that element's sites, and the last column is how far it moves when recalculated in that search's lowest state
element  U used (eV)  from             change (eV)
Ce       3.94         linear response  -0.02
V        5.24         linear response  0.0

Occupation-matrix control in r²SCAN+U, polymorph S37, V with 1 electrons: 5 of 5 starts converged (the shell has 5 high-spin fillings), and the lowest 5 are listed
start            above lowest (eV an ion)  gap (eV)  moments (μB)
↑ yz, ↓ none     0.0000                    1.44      V |m| 0.77 to 0.79 Ce +0.93,+0.93
↑ xz, ↓ none     0.0000                    1.44      V |m| 0.77 to 0.79 Ce +0.93,+0.93
↑ x2-y2, ↓ none  0.0000                    1.44      V |m| 0.77 to 0.79 Ce +0.93,+0.93
↑ xy, ↓ none     0.2255                    1.50      V |m| 0.75 to 0.79 Ce +0.93,+0.93
↑ z2, ↓ none     0.2256                    1.51      V |m| 0.75 to 0.79 Ce +0.93,+0.93

Occupation-matrix control in r²SCAN+U, polymorph S37, Ce with 1 electrons: 11 of 11 starts converged (its two orbital bases give 11 distinct high-spin fillings), and the lowest 10 are listed.
  
start                above lowest (eV an ion)  gap (eV)  moments (μB)
↑ z(x2-y2), ↓ none   0.0000                    1.44      V |m| 0.77 to 0.79 Ce +0.93,+0.93
↑ x(y2-z2), ↓ none   0.0000                    1.44      V |m| 0.77 to 0.79 Ce +0.93,+0.93
↑ y(z2-x2), ↓ none   0.0000                    1.44      V |m| 0.77 to 0.79 Ce +0.93,+0.93
↑ xz2, ↓ none        0.0000                    1.44      V |m| 0.77 to 0.79 Ce +0.93,+0.93
↑ yz2, ↓ none        0.0000                    1.44      V |m| 0.77 to 0.79 Ce +0.93,+0.93
↑ x(x2-3y2), ↓ none  0.0000                    1.44      V |m| 0.77 to 0.79 Ce +0.93,+0.93
↑ x3, ↓ none         0.0000                    1.44      V |m| 0.77 to 0.79 Ce +0.93,+0.93
↑ z3, ↓ none         0.1883                    1.06      V |m| 0.77 to 0.79 Ce +0.93,+0.93
↑ y3, ↓ none         0.1894                    1.08      V |m| 0.77 to 0.79 Ce +0.93,+0.93
↑ xyz, ↓ none        0.2003                    1.13      V |m| 0.77 to 0.79 Ce +0.93,+0.93

U-ramping in r²SCAN+U, polymorph S37
share of U  E (eV)        gap (eV)
0           -76111.41489  0.132
0.1         -76108.86765  0.139
0.2         -76106.3559   0.145
0.4         -76101.43351  0.172
0.6         -76096.64593  0.422
0.8         -76091.97056  0.886
1           -76087.38937  1.396

The routes to the ground state at that U, polymorph S37. Each is named for its start, which the run is free to leave. The fillings tried have the nominal charge's count of electrons, or one within an electron of it. Where none of them beat the state that the search began with, an element's lowest filling is that state's
route                          E (eV)        gap (eV)  moments (μB)
lowest of all                  -76087.43619  1.437     V +0.77,+0.79,+0.77,+0.77,+0.79,+0.77 Ce +0.93,+0.93
each element's lowest filling  -76087.43612  1.438     V +0.77,+0.79,+0.77,+0.77,+0.79,+0.77 Ce +0.93,+0.93
Our code's search              -76087.43607  1.437     V +0.77,+0.79,+0.77,+0.77,+0.79,+0.77 Ce +0.93,+0.93
U-ramping                      -76087.38937  1.396     V +0.77,+0.79,+0.77,+0.78,+0.79,+0.77 Ce +0.94,+0.94

Unlike fillings after relaxation of the cell and atoms in r²SCAN+U+D4, polymorph S37. The spin orders are calculated on filling 2
state      atoms  volume (Å³ an atom)  space group  E (eV)        gap (eV)  moments (μB)
filling 1  50     14.538               Cc           -76089.87221  2.07      V +0.77,+0.79,+0.78,+0.77,+0.79,+0.78 Ce +0.94,+0.94
filling 2  50     14.538               Cc           -76089.8723   2.07      V +0.77,+0.79,+0.78,+0.77,+0.79,+0.78 Ce +0.94,+0.94
filling 3  50     14.538               Cc           -76089.8723   2.07      V +0.77,+0.79,+0.78,+0.77,+0.79,+0.78 Ce +0.94,+0.94

The primitive cell to which the supercells and wavevectors below refer, and its spins, polymorph S37
a =   5.4593  -0.0028  -0.0009  (Å; length 5.459)
b =  -2.7268   9.8538  -0.0543  (Å; length 10.224)
c =  -2.7268  -1.4907  13.5228  (Å; length 13.875)
element  fractional position   moment (μB)
V        0.4512 0.0798 0.8056  +0.77
V        0.7793 0.8986 0.6527  +0.79
V        0.3979 0.2977 0.4735  +0.78
V        0.4302 0.5795 0.3060  +0.77
V        0.7683 0.3989 0.1527  +0.79
V        0.3692 0.7981 0.9733  +0.78
Ce       0.0636 0.6064 0.5341  +0.94
Ce       0.0728 0.1070 0.0336  +0.94


The order that is called the lowest from here on, polymorph S37
uddduudu in 100/010/001

